# The study of a defect in HSE06 for F2-1: K2Na5Li19Cu4Ag2Cl32

Its self-consistent runs, the preliminary ones and those for corrections included. Energies and band edges depend on the cutoff and k-points, and different programs and functionals share no zero. A gap that is reported also takes in k-points off these meshes
| Program | Functional | Cutoff (eV) | Cell | Å³/atom | k-points | Energy (eV) | Band edges on its mesh (eV) | Pressure (GPa) | Largest force (eV/Å) |
| --- | --- | --- | --- | --- | --- | --- | --- | --- | --- |
| Our DFT code | r2scan+rvv10 | 500 | K2Na5Li19Ag2Cu4Cl32 | 18.654 | 7 | −90911.24999 | 4.9479 7.3602 | 0.040 | 0.0340 |
| Our DFT code | r2scan+rvv10 | 500 | K2Na5Li19Ag2Cu4Cl32 | 18.683 | 7 | −90911.25338 | 4.9310 7.3324 | −0.005 | 0.0079 |
| Our DFT code | r2scan+rvv10 | 500 | K2Na5Li19Ag2Cu4Cl32 | 18.683 | 23 | −90911.25343 | 4.9315 7.3325 | −0.005 | 0.0079 |
| Our DFT code | r2scan (the frozen core as stored) | 500 | K2Na5Li19Ag2Cu4Cl32 | 18.683 | 7 | −90944.55613 | 4.9469 7.3850 | 0.730 | 0.0164 |
| Our DFT code | r2scan (the frozen core as stored) | 500 | K2Na5Li19Ag2Cu4Cl32 | 18.683 | 23 | −90944.55618 | 4.9473 7.3850 | 0.730 | 0.0164 |
| Our DFT code | r2scan (the frozen core as stored) | 500 | K2Na5Li19Ag2Cu4Cl32 | 18.683 | 23 | −90944.55618 | 4.9473 7.3850 |  |  |
| Our DFT code | hse06 (the frozen core as stored) | 500 | K2Na5Li19Ag2Cu4Cl32 | 18.683 | 3 | −90753.61086 | 3.8060 7.5955 |  |  |
| Our DFT code | r2scan (the frozen core as stored) | 500 | K2Na5Li19Ag2Cu4Cl32 | 18.683 | 10 | −90944.55620 | 4.9475 7.3850 | 0.730 | 0.0164 |
| VASP | r2scan | 330 | K2Na5Li19Ag2Cu4Cl32 | 18.683 | 10 | −466.49742 |  | 0.715 | 0.0679 |
| VASP | r2scan+rvv10 | 330 | K2Na5Li19Ag2Cu4Cl32 | 18.683 | 10 | −456.01707 |  | −0.008 | 0.0621 |
| Our DFT code | r2scan | 500 | K2Na5Li19Ag2Cu4Cl32 | 18.683 | 7 | −90944.57577 | 4.9497 7.3912 | 0.748 | 0.0158 |
| Our DFT code | r2scan | 500 | K2Na5Li19Ag2Cu4Cl32 | 18.683 | 23 | −90944.57582 | 4.9502 7.3912 | 0.748 | 0.0158 |
| Our DFT code | r2scan | 500 | K2Na5Li19Ag2Cu4Cl32 | 18.683 | 7 | −90944.57577 | 4.9497 7.3912 |  |  |
| Our DFT code | r2scan | 500 | K2Na5Li19Ag2Cu4Cl32 | 18.683 | 10 | −90944.57583 | 4.9502 7.3912 |  |  |

Its other runs
| Program | Run | Functional | Cutoff or basis | Atoms | k-mesh | Charge | Energy (eV) | Levels round the gap (eV) |
| --- | --- | --- | --- | --- | --- | --- | --- | --- |
| VASP | supercell | pbesol | 300 eV | 64 | one point |  | −232.63575 | 2.440 2.736 4.993 5.932 |
| VASP | supercell | pbesol | 300 eV | 64 | one point | +1 | −238.20023 | 2.450 2.684 5.063 5.917 |
| VASP | supercell | pbesol | 300 eV | 64 | one point | +1 | −238.16591 | 2.531 2.829 5.069 5.958 |
| VASP | supercell | pbesol | 300 eV | 64 | one point | +1 | −238.09780 | 2.548 2.875 5.043 5.976 |
| VASP | supercell | pbesol | 300 eV | 64 | one point | -1 | −230.02649 | 2.558 3.353 5.566 5.697 |
| VASP | supercell | pbesol | 300 eV | 64 | one point | -1 | −230.02569 | 2.566 3.374 5.572 5.706 |
| VASP | supercell | pbesol | 300 eV | 64 | one point | -1 | −230.02603 | 2.568 3.369 5.566 5.699 |
| VASP | supercell | pbesol | 300 eV | 64 | one point | -1 | −230.02660 | 2.564 3.369 5.570 5.700 |
| VASP | supercell | pbesol | 300 eV | 64 | one point | -1 | −230.02685 | 2.562 3.352 5.560 5.696 |
| VASP | supercell | pbesol | 300 eV | 64 | one point |  | −233.65953 | 2.638 3.994 5.613 5.881; 2.333 2.640 4.277 5.744 |
| VASP | supercell | pbesol | 300 eV | 64 | one point |  | −233.66068 | 2.631 3.962 5.626 5.875; 2.321 2.632 4.243 5.754 |
| VASP | supercell | r2scan+rvv10 | 330 eV | 64 | one point |  | −456.04575 | 2.323 2.712 5.370 6.202 |
| VASP | supercell | r2scan+rvv10 | 330 eV | 64 | one point | +1 | −464.28540 | 2.360 2.647 5.311 6.134 |
| VASP | supercell | r2scan+rvv10 | 330 eV | 64 | one point |  | −459.68119 | 2.634 3.871 5.834 6.110; 2.240 2.635 4.373 6.020 |
